# Tests for magnetic moments: NaCr3Cl8O

The nominal charges in NaCr3Cl8O are Na +1, Cr +3, Cl -1 and O -2.

Our DFT code, spin-polarised r²SCAN+U with U in eV of Cr 3.53, polymorph F2 (state F2-5), seeded moments: free atoms (some lines and columns)
Crystal: 52 atoms, lattice volume = 1071.614 Å³
Starting moments: Σ|m| = 36 μB on 12 of 52 sites
SCF iter   1: F=-83408.714260 eV  dr2=1.63e2  M=36.000 μB ∫|m|=50.993 μB
SCF iter   2: F=-83525.525624 eV  dr2=2.94e1  M=36.000 μB ∫|m|=46.658 μB
SCF iter   7: F=-83546.031398 eV  dr2=4.32e-2  M=36.000 μB ∫|m|=41.223 μB
SCF iter  13: F=-83546.051036 eV  dr2=1.40e-5  M=36.000 μB ∫|m|=40.831 μB
SCF converged after 13 iterations
Magnetization: 36.0000 μB (244.0000 up, 208.0000 down)
Absolute magnetization: 40.8388 μB (∫|ρ↑−ρ↓|, with the PAW one-centre terms)
E sigma→0 (E₀):  -83546.051036 eV

Our DFT code, spin-polarised r²SCAN+U with U in eV of Cr 3.53, polymorph F2 (state F2-5), seeded moments: nominal charges (some lines and columns)
Crystal: 52 atoms, lattice volume = 1071.614 Å³
Starting moments: Σ|m| = 34.2 μB on 12 of 52 sites
SCF iter   1: dr2=6.30e1  M=36.000 μB ∫|m|=41.659 μB
SCF iter   2: dr2=1.77e1  M=36.000 μB ∫|m|=40.588 μB
SCF iter  15: F=-83544.010450 eV  dr2=2.60e0  M=36.000 μB ∫|m|=40.849 μB
SCF iter  28: F=-83546.051050 eV  dr2=4.01e-6  M=36.000 μB ∫|m|=40.828 μB
SCF converged after 28 iterations
Magnetization: 36.0000 μB (244.0000 up, 208.0000 down)
Absolute magnetization: 40.8353 μB (∫|ρ↑−ρ↓|, with the PAW one-centre terms)
E sigma→0 (E₀):  -83546.051050 eV

Our DFT code, spin-polarised r²SCAN+U with U in eV of Cr 3.53, polymorph F2 (state F2-5), seeded moments: last state (some lines and columns)
Crystal: 52 atoms, lattice volume = 1071.614 Å³
Starting moments: Σ|m| = 36.52 μB on 12 of 52 sites
SCF iter   1: dr2=9.57e1  M=36.000 μB ∫|m|=45.383 μB
SCF iter   2: dr2=1.73e1  M=36.000 μB ∫|m|=43.011 μB
SCF iter   8: dr2=9.52e-3  M=36.000 μB ∫|m|=41.408 μB
SCF iter  15: F=-83546.051056 eV  dr2=2.90e-6  M=36.000 μB ∫|m|=40.829 μB
SCF converged after 15 iterations
Magnetization: 36.0000 μB (244.0000 up, 208.0000 down)
Absolute magnetization: 40.8363 μB (∫|ρ↑−ρ↓|, with the PAW one-centre terms)
E sigma→0 (E₀):  -83546.051056 eV

Our DFT code, spin-polarised r²SCAN+U with U in eV of Cr 3.53, polymorph F3-1, seeded moments: free atoms (some lines and columns)
Crystal: 26 atoms, lattice volume = 537.719 Å³
Starting moments: Σ|m| = 18 μB on 6 of 26 sites
SCF iter   1: F=-41712.018935 eV  dr2=7.32e1  M=18.000 μB ∫|m|=25.359 μB
SCF iter   2: F=-41765.214801 eV  dr2=1.16e1  M=18.000 μB ∫|m|=23.154 μB
SCF iter   7: F=-41773.033058 eV  dr2=1.56e-2  M=18.000 μB ∫|m|=20.574 μB
SCF iter  13: F=-41773.040999 eV  dr2=6.77e-6  M=18.000 μB ∫|m|=20.415 μB
SCF converged after 13 iterations
Magnetization: 18.0000 μB (122.0000 up, 104.0000 down)
Absolute magnetization: 20.4191 μB (∫|ρ↑−ρ↓|, with the PAW one-centre terms)
E sigma→0 (E₀):  -41773.040999 eV

Our DFT code, spin-polarised r²SCAN+U with U in eV of Cr 3.53, polymorph F3-1, seeded moments: nominal charges (some lines and columns)
Crystal: 26 atoms, lattice volume = 537.719 Å³
Starting moments: Σ|m| = 17.1 μB on 6 of 26 sites
SCF iter   1: dr2=3.03e1  M=18.000 μB ∫|m|=21.027 μB
SCF iter   2: dr2=8.41e0  M=18.000 μB ∫|m|=20.387 μB
SCF iter  12: F=-41772.620467 eV  dr2=4.64e-2  M=18.000 μB ∫|m|=20.279 μB
SCF iter  22: F=-41773.041014 eV  dr2=2.19e-6  M=18.000 μB ∫|m|=20.416 μB
SCF converged after 22 iterations
Magnetization: 18.0000 μB (122.0000 up, 104.0000 down)
Absolute magnetization: 20.4197 μB (∫|ρ↑−ρ↓|, with the PAW one-centre terms)
E sigma→0 (E₀):  -41773.041014 eV

Our DFT code, spin-polarised r²SCAN+U with U in eV of Cr 3.53, polymorph F3-1, seeded moments: last state (some lines and columns)
Crystal: 26 atoms, lattice volume = 537.719 Å³
Starting moments: Σ|m| = 18.26 μB on 6 of 26 sites
SCF iter   1: dr2=4.40e1  M=18.000 μB ∫|m|=22.664 μB
SCF iter   2: dr2=8.09e0  M=18.000 μB ∫|m|=21.495 μB
SCF iter   8: dr2=4.40e-3  M=18.000 μB ∫|m|=20.702 μB
SCF iter  14: F=-41773.041015 eV  dr2=4.02e-6  M=18.000 μB ∫|m|=20.417 μB
SCF converged after 14 iterations
Magnetization: 18.0000 μB (122.0000 up, 104.0000 down)
Absolute magnetization: 20.4208 μB (∫|ρ↑−ρ↓|, with the PAW one-centre terms)
E sigma→0 (E₀):  -41773.041015 eV

Our DFT code, spin-polarised r²SCAN+U with U in eV of Cr 3.53, polymorph F2 (state F3-2), seeded moments: free atoms (some lines and columns)
Crystal: 52 atoms, lattice volume = 1071.604 Å³
Starting moments: Σ|m| = 36 μB on 12 of 52 sites
SCF iter   1: F=-83408.784066 eV  dr2=1.63e2  M=36.000 μB ∫|m|=50.992 μB
SCF iter   2: F=-83525.532688 eV  dr2=2.93e1  M=36.000 μB ∫|m|=46.660 μB
SCF iter   7: F=-83546.030010 eV  dr2=4.34e-2  M=36.000 μB ∫|m|=41.222 μB
SCF iter  13: F=-83546.050673 eV  dr2=1.40e-5  M=36.000 μB ∫|m|=40.830 μB
SCF converged after 13 iterations
Magnetization: 36.0000 μB (244.0000 up, 208.0000 down)
Absolute magnetization: 40.8373 μB (∫|ρ↑−ρ↓|, with the PAW one-centre terms)
E sigma→0 (E₀):  -83546.050673 eV

Our DFT code, spin-polarised r²SCAN+U with U in eV of Cr 3.53, polymorph F2 (state F3-2), seeded moments: nominal charges (some lines and columns)
Crystal: 52 atoms, lattice volume = 1071.604 Å³
Starting moments: Σ|m| = 34.2 μB on 12 of 52 sites
SCF iter   1: dr2=6.29e1  M=36.000 μB ∫|m|=41.657 μB
SCF iter   2: dr2=1.77e1  M=36.000 μB ∫|m|=40.587 μB
SCF iter  11: F=-83545.305602 eV  dr2=2.30e-1  M=36.000 μB ∫|m|=39.687 μB
SCF iter  21: F=-83546.050683 eV  dr2=7.04e-6  M=36.000 μB ∫|m|=40.838 μB
SCF converged after 21 iterations
Magnetization: 36.0000 μB (244.0000 up, 208.0000 down)
Absolute magnetization: 40.8452 μB (∫|ρ↑−ρ↓|, with the PAW one-centre terms)
E sigma→0 (E₀):  -83546.050683 eV

Our DFT code, spin-polarised r²SCAN+U with U in eV of Cr 3.53, polymorph F2 (state F3-2), seeded moments: last state (some lines and columns)
Crystal: 52 atoms, lattice volume = 1071.604 Å³
Starting moments: Σ|m| = 36.52 μB on 12 of 52 sites
SCF iter   1: dr2=9.56e1  M=36.000 μB ∫|m|=45.382 μB
SCF iter   2: dr2=1.72e1  M=36.000 μB ∫|m|=43.010 μB
SCF iter   8: dr2=9.53e-3  M=36.000 μB ∫|m|=41.407 μB
SCF iter  15: F=-83546.050693 eV  dr2=2.90e-6  M=36.000 μB ∫|m|=40.827 μB
SCF converged after 15 iterations
Magnetization: 36.0000 μB (244.0000 up, 208.0000 down)
Absolute magnetization: 40.8348 μB (∫|ρ↑−ρ↓|, with the PAW one-centre terms)
E sigma→0 (E₀):  -83546.050693 eV

Our DFT code, spin-polarised r²SCAN+U with U in eV of Cr 3.54, polymorph F3-3, seeded moments: free atoms (some lines and columns)
Crystal: 26 atoms, lattice volume = 533.601 Å³
Starting moments: Σ|m| = 18 μB on 6 of 26 sites
SCF iter   1: F=-41706.422865 eV  dr2=7.95e1  M=18.000 μB ∫|m|=25.349 μB
SCF iter   2: F=-41764.216838 eV  dr2=1.29e1  M=18.000 μB ∫|m|=23.201 μB
SCF iter   7: F=-41772.976206 eV  dr2=1.64e-2  M=18.000 μB ∫|m|=20.635 μB
SCF iter  12: F=-41772.984598 eV  dr2=1.63e-5  M=18.000 μB ∫|m|=20.457 μB
SCF converged after 12 iterations
Magnetization: 18.0000 μB (122.0000 up, 104.0000 down)
Absolute magnetization: 20.4607 μB (∫|ρ↑−ρ↓|, with the PAW one-centre terms)
E sigma→0 (E₀):  -41772.984598 eV

Our DFT code, spin-polarised r²SCAN+U with U in eV of Cr 3.54, polymorph F3-3, seeded moments: nominal charges (some lines and columns)
Crystal: 26 atoms, lattice volume = 533.601 Å³
Starting moments: Σ|m| = 17.1 μB on 6 of 26 sites
SCF iter   1: dr2=3.26e1  M=18.000 μB ∫|m|=20.932 μB
SCF iter   2: dr2=8.76e0  M=18.000 μB ∫|m|=20.350 μB
SCF iter  12: F=-41772.702177 eV  dr2=4.11e-2  M=18.000 μB ∫|m|=20.296 μB
SCF iter  22: F=-41772.984615 eV  dr2=1.91e-6  M=18.000 μB ∫|m|=20.457 μB
SCF converged after 22 iterations
Magnetization: 18.0000 μB (122.0000 up, 104.0000 down)
Absolute magnetization: 20.4604 μB (∫|ρ↑−ρ↓|, with the PAW one-centre terms)
E sigma→0 (E₀):  -41772.984615 eV

Our DFT code, spin-polarised r²SCAN+U with U in eV of Cr 3.54, polymorph F3-3, seeded moments: last state (some lines and columns)
Crystal: 26 atoms, lattice volume = 533.601 Å³
Starting moments: Σ|m| = 18.27 μB on 6 of 26 sites
SCF iter   1: dr2=4.83e1  M=18.000 μB ∫|m|=22.679 μB
SCF iter   2: dr2=8.50e0  M=18.000 μB ∫|m|=21.521 μB
SCF iter   8: dr2=4.49e-3  M=18.000 μB ∫|m|=20.744 μB
SCF iter  14: F=-41772.984618 eV  dr2=4.46e-6  M=18.000 μB ∫|m|=20.456 μB
SCF converged after 14 iterations
Magnetization: 18.0000 μB (122.0000 up, 104.0000 down)
Absolute magnetization: 20.4595 μB (∫|ρ↑−ρ↓|, with the PAW one-centre terms)
E sigma→0 (E₀):  -41772.984618 eV

Our DFT code, spin-polarised r²SCAN+U with U in eV of Cr 3.53, polymorph F3 (state S20), seeded moments: free atoms (some lines and columns)
Crystal: 26 atoms, lattice volume = 540.819 Å³
Starting moments: Σ|m| = 18.1 μB on 7 of 26 sites
SCF iter   1: F=-41641.487961 eV  dr2=1.47e2  M=19.398 μB ∫|m|=26.119 μB
SCF iter   2: F=-41762.567744 eV  dr2=1.54e1  M=18.000 μB ∫|m|=23.030 μB
SCF iter   9: F=-41772.963980 eV  dr2=2.04e-2  M=18.000 μB ∫|m|=21.436 μB
SCF iter  16: F=-41773.038957 eV  dr2=2.40e-6  M=18.000 μB ∫|m|=20.455 μB
SCF converged after 16 iterations
Magnetization: 18.0000 μB (122.0000 up, 104.0000 down)
Absolute magnetization: 20.4587 μB (∫|ρ↑−ρ↓|, with the PAW one-centre terms)
E sigma→0 (E₀):  -41773.038957 eV

Our DFT code, spin-polarised r²SCAN+U with U in eV of Cr 3.53, polymorph F3 (state S20), seeded moments: nominal charges (some lines and columns)
Crystal: 26 atoms, lattice volume = 540.819 Å³
Starting moments: Σ|m| = 17.2 μB on 7 of 26 sites
SCF iter   1: dr2=6.07e1  M=18.620 μB ∫|m|=22.127 μB
SCF iter   2: dr2=1.43e1  M=18.000 μB ∫|m|=20.079 μB
SCF iter  12: F=-41771.130100 eV  dr2=1.80e-1  M=18.000 μB ∫|m|=19.975 μB
SCF iter  23: F=-41773.038957 eV  dr2=6.84e-6  M=18.000 μB ∫|m|=20.449 μB
SCF converged after 23 iterations
Magnetization: 18.0000 μB (122.0000 up, 104.0000 down)
Absolute magnetization: 20.4530 μB (∫|ρ↑−ρ↓|, with the PAW one-centre terms)
E sigma→0 (E₀):  -41773.038957 eV

Our DFT code, spin-polarised r²SCAN+U with U in eV of Cr 3.53, polymorph F3 (state S20), seeded moments: last state (some lines and columns)
Crystal: 26 atoms, lattice volume = 540.819 Å³
Starting moments: Σ|m| = 18.27 μB on 6 of 26 sites
SCF iter   1: dr2=6.59e1  M=18.249 μB ∫|m|=23.259 μB
SCF iter   2: dr2=1.37e1  M=18.000 μB ∫|m|=21.798 μB
SCF iter   8: dr2=3.27e-3  M=18.000 μB ∫|m|=20.840 μB
SCF iter  15: F=-41773.038964 eV  dr2=2.50e-6  M=18.000 μB ∫|m|=20.453 μB
SCF converged after 15 iterations
Magnetization: 18.0000 μB (122.0000 up, 104.0000 down)
Absolute magnetization: 20.4573 μB (∫|ρ↑−ρ↓|, with the PAW one-centre terms)
E sigma→0 (E₀):  -41773.038964 eV

Our DFT code, spin-polarised r²SCAN+U with U in eV of Cr 3.53, polymorph S22, seeded moments: free atoms (some lines and columns)
Crystal: 26 atoms, lattice volume = 535.361 Å³
Starting moments: Σ|m| = 18.1 μB on 7 of 26 sites
SCF iter   1: F=-41492.390332 eV  dr2=3.03e2  M=21.906 μB ∫|m|=27.203 μB
SCF iter   2: F=-41761.793236 eV  dr2=1.68e1  M=18.000 μB ∫|m|=23.479 μB
SCF iter   8: F=-41772.965965 eV  dr2=2.41e-2  M=18.000 μB ∫|m|=20.957 μB
SCF iter  14: F=-41772.989408 eV  dr2=7.33e-6  M=18.000 μB ∫|m|=20.441 μB
SCF converged after 14 iterations
Magnetization: 18.0000 μB (122.0000 up, 104.0000 down)
Absolute magnetization: 20.4450 μB (∫|ρ↑−ρ↓|, with the PAW one-centre terms)
E sigma→0 (E₀):  -41772.989408 eV

Our DFT code, spin-polarised r²SCAN+U with U in eV of Cr 3.53, polymorph S22, seeded moments: nominal charges (some lines and columns)
Crystal: 26 atoms, lattice volume = 535.361 Å³
Starting moments: Σ|m| = 17.2 μB on 7 of 26 sites
SCF iter   1: dr2=1.02e2  M=18.685 μB ∫|m|=23.212 μB
SCF iter   2: dr2=1.59e1  M=18.000 μB ∫|m|=19.990 μB
SCF iter  12: F=-41772.070338 eV  dr2=1.51e-1  M=18.000 μB ∫|m|=19.967 μB
SCF iter  22: F=-41772.989407 eV  dr2=1.58e-5  M=18.000 μB ∫|m|=20.438 μB
SCF converged after 22 iterations
Magnetization: 18.0000 μB (122.0000 up, 104.0000 down)
Absolute magnetization: 20.4416 μB (∫|ρ↑−ρ↓|, with the PAW one-centre terms)
E sigma→0 (E₀):  -41772.989407 eV

Our DFT code, spin-polarised r²SCAN+U with U in eV of Cr 3.53, polymorph S22, seeded moments: last state (some lines and columns)
Crystal: 26 atoms, lattice volume = 535.361 Å³
Starting moments: Σ|m| = 18.27 μB on 6 of 26 sites
SCF iter   1: dr2=2.08e2  M=20.764 μB ∫|m|=25.184 μB
SCF iter   2: dr2=1.74e1  M=18.000 μB ∫|m|=21.484 μB
SCF iter   8: dr2=1.90e-2  M=18.000 μB ∫|m|=20.503 μB
SCF iter  14: F=-41772.989420 eV  dr2=7.21e-6  M=18.000 μB ∫|m|=20.442 μB
SCF converged after 14 iterations
Magnetization: 18.0000 μB (122.0000 up, 104.0000 down)
Absolute magnetization: 20.4462 μB (∫|ρ↑−ρ↓|, with the PAW one-centre terms)
E sigma→0 (E₀):  -41772.989420 eV

Our DFT code, spin-polarised r²SCAN+U with U in eV of Cr 3.53, polymorph S29, seeded moments: free atoms (some lines and columns)
Crystal: 26 atoms, lattice volume = 538.081 Å³
Starting moments: Σ|m| = 18.1 μB on 7 of 26 sites
SCF iter   1: F=-41571.455188 eV  dr2=2.20e2  M=20.742 μB ∫|m|=26.598 μB
SCF iter   2: F=-41761.385629 eV  dr2=1.69e1  M=18.000 μB ∫|m|=23.752 μB
SCF iter   8: F=-41772.859804 eV  dr2=1.04e-1  M=18.000 μB ∫|m|=21.581 μB
SCF iter  15: F=-41772.979340 eV  dr2=4.26e-6  M=18.000 μB ∫|m|=20.436 μB
SCF converged after 15 iterations
Magnetization: 18.0000 μB (122.0000 up, 104.0000 down)
Absolute magnetization: 20.4402 μB (∫|ρ↑−ρ↓|, with the PAW one-centre terms)
E sigma→0 (E₀):  -41772.979340 eV

Our DFT code, spin-polarised r²SCAN+U with U in eV of Cr 3.53, polymorph S29, seeded moments: nominal charges (some lines and columns)
Crystal: 26 atoms, lattice volume = 538.081 Å³
Starting moments: Σ|m| = 17.2 μB on 7 of 26 sites
SCF iter   1: dr2=7.45e1  M=18.738 μB ∫|m|=22.469 μB
SCF iter   2: dr2=1.51e1  M=18.000 μB ∫|m|=19.958 μB
SCF iter  12: F=-41771.521252 eV  dr2=1.67e-1  M=18.000 μB ∫|m|=19.942 μB
SCF iter  23: F=-41772.979348 eV  dr2=3.31e-6  M=18.000 μB ∫|m|=20.434 μB
SCF converged after 23 iterations
Magnetization: 18.0000 μB (122.0000 up, 104.0000 down)
Absolute magnetization: 20.4377 μB (∫|ρ↑−ρ↓|, with the PAW one-centre terms)
E sigma→0 (E₀):  -41772.979348 eV

Our DFT code, spin-polarised r²SCAN+U with U in eV of Cr 3.53, polymorph S29, seeded moments: last state (some lines and columns)
Crystal: 26 atoms, lattice volume = 538.081 Å³
Starting moments: Σ|m| = 18.26 μB on 6 of 26 sites
SCF iter   1: dr2=1.16e2  M=19.266 μB ∫|m|=24.141 μB
SCF iter   2: dr2=1.58e1  M=18.000 μB ∫|m|=21.703 μB
SCF iter   8: dr2=1.33e-2  M=18.000 μB ∫|m|=20.758 μB
SCF iter  15: F=-41772.979354 eV  dr2=2.57e-6  M=18.000 μB ∫|m|=20.437 μB
SCF converged after 15 iterations
Magnetization: 18.0000 μB (122.0000 up, 104.0000 down)
Absolute magnetization: 20.4412 μB (∫|ρ↑−ρ↓|, with the PAW one-centre terms)
E sigma→0 (E₀):  -41772.979354 eV

Our DFT code, spin-polarised r²SCAN+U with U in eV of Cr 3.53, polymorph S34, seeded moments: free atoms (some lines and columns)
Crystal: 26 atoms, lattice volume = 543.433 Å³
Starting moments: Σ|m| = 18.2 μB on 8 of 26 sites
SCF iter   1: F=-41534.448340 eV  dr2=2.58e2  M=21.402 μB ∫|m|=27.064 μB
SCF iter   2: F=-41762.281867 eV  dr2=1.59e1  M=18.000 μB ∫|m|=23.616 μB
SCF iter   8: F=-41772.992595 eV  dr2=1.88e-2  M=18.000 μB ∫|m|=20.912 μB
SCF iter  14: F=-41773.011530 eV  dr2=7.85e-6  M=18.000 μB ∫|m|=20.449 μB
SCF converged after 14 iterations
Magnetization: 18.0000 μB (122.0000 up, 104.0000 down)
Absolute magnetization: 20.4538 μB (∫|ρ↑−ρ↓|, with the PAW one-centre terms)
E sigma→0 (E₀):  -41773.011530 eV

Our DFT code, spin-polarised r²SCAN+U with U in eV of Cr 3.53, polymorph S34, seeded moments: nominal charges (some lines and columns)
Crystal: 26 atoms, lattice volume = 543.433 Å³
Starting moments: Σ|m| = 17.3 μB on 8 of 26 sites
SCF iter   1: dr2=6.77e1  M=18.124 μB ∫|m|=22.452 μB
SCF iter   2: dr2=1.43e1  M=18.000 μB ∫|m|=19.992 μB
SCF iter  11: F=-41772.379514 eV  dr2=1.34e-1  M=18.000 μB ∫|m|=19.620 μB
SCF iter  21: F=-41773.011520 eV  dr2=1.02e-5  M=18.000 μB ∫|m|=20.452 μB
SCF converged after 21 iterations
Magnetization: 18.0000 μB (122.0000 up, 104.0000 down)
Absolute magnetization: 20.4569 μB (∫|ρ↑−ρ↓|, with the PAW one-centre terms)
E sigma→0 (E₀):  -41773.011520 eV

Our DFT code, spin-polarised r²SCAN+U with U in eV of Cr 3.53, polymorph S34, seeded moments: last state (some lines and columns)
Crystal: 26 atoms, lattice volume = 543.433 Å³
Starting moments: Σ|m| = 18.28 μB on 6 of 26 sites
SCF iter   1: dr2=1.49e2  M=19.961 μB ∫|m|=24.602 μB
SCF iter   2: dr2=1.59e1  M=18.000 μB ∫|m|=21.659 μB
SCF iter   8: dr2=1.54e-2  M=18.000 μB ∫|m|=20.782 μB
SCF iter  15: F=-41773.011534 eV  dr2=3.30e-6  M=18.000 μB ∫|m|=20.451 μB
SCF converged after 15 iterations
Magnetization: 18.0000 μB (122.0000 up, 104.0000 down)
Absolute magnetization: 20.4556 μB (∫|ρ↑−ρ↓|, with the PAW one-centre terms)
E sigma→0 (E₀):  -41773.011534 eV
